# Powder patterns and thermal motion: Mg3Ga2B4O12, polymorph S17

DFT here is VASP in r²SCAN+rVV10.

The nominal charges in Mg3Ga2B4O12 are Mg +2, Ga +3, B +3 and O -2.

Conventional cell of polymorph S17 at 300 K, from DFT's static cell and the learned potential's expansion by zero-point and thermal motion together
| Space group | a (Å) | b | c | α (°) | β | γ |
| --- | --- | --- | --- | --- | --- | --- |
| P-1 | 3.120 | 7.633 | 25.614 | 85.1 | 87.8 | 82.8 |

Its highest X-ray peaks from 2θ = 3.1° to 70°, simulated for a wavelength of 1.5406 Å and lines 0.12° wide, each given by the reflection that adds the most at its top, and how far the learned potential's own cell would shift that
| h k l | d (Å) | 2θ (°) | Peak's height (highest = 100) | Shift in 2θ (°) |
| --- | --- | --- | --- | --- |
| 0 0 3 | 8.504 | 10.39 | 100 | −0.01 |
| 0 1 −1 | 7.084 | 12.48 | 14 | −0.01 |
| 0 0 6 | 4.252 | 20.88 | 17 | −0.02 |
| 0 0 9 | 2.835 | 31.54 | 22 | −0.03 |
| −1 1 3 | 2.619 | 34.21 | 14 | −0.52 |
| 1 2 3 | 2.497 | 35.94 | 15 | 0.22 |

Mean square displacements in S17 at 300 K, in the learned potential (Å²)
| B | O | Mg | Ga |
| --- | --- | --- | --- |
| 0.0052 | 0.0065 | 0.0057 | 0.0048 |

Limits and warnings
Texture, absorption, anomalous scattering and diffuse scattering are left out.
Neutrons are strongly absorbed by natural B, and that absorption is left out.
In S17 76% of the rms force at 600 K isn't harmonic, so its values at that temperature and above are rough.
No separate long-range electric term is added to the phonons, so the splitting of longitudinal from transverse optical modes is missing at Γ and rough near it.
